# Tests for magnetic moments: Na3LiGa2Cu3Ag3I12

The nominal charges in Na3LiGa2Cu3Ag3I12 are Na +1, Li +1, Ga +1, Cu +1, Ag +1 and I -1.

Our DFT code, spin-polarised r²SCAN, polymorph F1 (state F1-1), seeded moments: parallel (some lines and columns)
Crystal: 48 atoms, lattice volume = 1485.504 Å³
Starting moments: Σ|m| = 48 μB on 48 of 48 sites
SCF iter   1: F=-290588.702319 eV  dr2=4.56e1  M=0.000 μB ∫|m|=2.782 μB
SCF iter   2: F=-290611.917520 eV  dr2=1.09e1  M=0.000 μB ∫|m|=2.310 μB
SCF iter  10: F=-290617.156191 eV  dr2=4.42e-4  M=0.000 μB ∫|m|=0.077 μB
SCF iter  19: F=-290617.156453 eV  dr2=1.67e-9  M=0.000 μB ∫|m|=0.000 μB
SCF converged after 19 iterations
Magnetization: 0.0000 μB (374.0000 up, 374.0000 down)
Absolute magnetization: 0.0001 μB (∫|ρ↑−ρ↓|, with the PAW one-centre terms)
E sigma→0 (E₀):  -290617.156453 eV

Our DFT code, spin-polarised r²SCAN, polymorph F1 (state F1-1), seeded moments: opposed 1 (some lines and columns)
Crystal: 48 atoms, lattice volume = 1485.504 Å³
Starting moments: Σ|m| = 48 μB on 48 of 48 sites
SCF iter   1: F=-290588.474880 eV  dr2=4.56e1  M=0.000 μB ∫|m|=3.165 μB
SCF iter   2: F=-290611.784329 eV  dr2=1.09e1  M=0.000 μB ∫|m|=2.692 μB
SCF iter  10: F=-290617.156067 eV  dr2=2.19e-4  M=0.000 μB ∫|m|=0.106 μB
SCF iter  19: F=-290617.156453 eV  dr2=5.18e-10  M=0.000 μB ∫|m|=0.000 μB
SCF converged after 19 iterations
Magnetization: 0.0000 μB (374.0000 up, 374.0000 down)
Absolute magnetization: 0.0002 μB (∫|ρ↑−ρ↓|, with the PAW one-centre terms)
E sigma→0 (E₀):  -290617.156453 eV

Our DFT code, spin-polarised r²SCAN, polymorph F1 (state F1-1), seeded moments: opposed 2 (some lines and columns)
Crystal: 48 atoms, lattice volume = 1485.504 Å³
Starting moments: Σ|m| = 48 μB on 48 of 48 sites
SCF iter   1: F=-290588.483114 eV  dr2=4.56e1  M=0.000 μB ∫|m|=3.164 μB
SCF iter   2: F=-290611.795923 eV  dr2=1.09e1  M=0.000 μB ∫|m|=2.666 μB
SCF iter  10: F=-290617.156025 eV  dr2=2.24e-4  M=0.000 μB ∫|m|=0.116 μB
SCF iter  18: F=-290617.156453 eV  dr2=3.43e-9  M=0.000 μB ∫|m|=0.000 μB
SCF converged after 18 iterations
Magnetization: 0.0000 μB (374.0000 up, 374.0000 down)
Absolute magnetization: 0.0002 μB (∫|ρ↑−ρ↓|, with the PAW one-centre terms)
E sigma→0 (E₀):  -290617.156453 eV

Our DFT code, spin-polarised r²SCAN, polymorph S107, seeded moments: parallel (some lines and columns)
Crystal: 24 atoms, lattice volume = 718.351 Å³
Starting moments: Σ|m| = 24 μB on 24 of 24 sites
SCF iter   1: F=-145294.257751 eV  dr2=2.26e1  M=0.000 μB ∫|m|=1.373 μB
SCF iter   2: F=-145305.654451 eV  dr2=5.51e0  M=0.000 μB ∫|m|=1.138 μB
SCF iter  10: F=-145308.299482 eV  dr2=1.96e-4  M=0.000 μB ∫|m|=0.035 μB
SCF iter  19: F=-145308.299603 eV  dr2=3.49e-10  M=0.000 μB ∫|m|=0.000 μB
SCF converged after 19 iterations
Magnetization: 0.0000 μB (187.0000 up, 187.0000 down)
Absolute magnetization: 0.0000 μB (∫|ρ↑−ρ↓|, with the PAW one-centre terms)
E sigma→0 (E₀):  -145308.299603 eV

Our DFT code, spin-polarised r²SCAN, polymorph S107, seeded moments: opposed 1 (some lines and columns)
Crystal: 24 atoms, lattice volume = 718.351 Å³
Starting moments: Σ|m| = 24 μB on 24 of 24 sites
SCF iter   1: F=-145294.110228 eV  dr2=2.26e1  M=0.000 μB ∫|m|=1.753 μB
SCF iter   2: F=-145305.576381 eV  dr2=5.51e0  M=0.000 μB ∫|m|=1.478 μB
SCF iter  10: F=-145308.299373 eV  dr2=1.08e-4  M=0.000 μB ∫|m|=0.061 μB
SCF iter  19: F=-145308.299603 eV  dr2=2.68e-10  M=0.000 μB ∫|m|=0.000 μB
SCF converged after 19 iterations
Magnetization: 0.0000 μB (187.0000 up, 187.0000 down)
Absolute magnetization: 0.0001 μB (∫|ρ↑−ρ↓|, with the PAW one-centre terms)
E sigma→0 (E₀):  -145308.299603 eV

Our DFT code, spin-polarised r²SCAN, polymorph S107, seeded moments: opposed 2 (some lines and columns)
Crystal: 24 atoms, lattice volume = 718.351 Å³
Starting moments: Σ|m| = 24 μB on 24 of 24 sites
SCF iter   1: F=-145294.143162 eV  dr2=2.26e1  M=0.000 μB ∫|m|=1.529 μB
SCF iter   2: F=-145305.593240 eV  dr2=5.51e0  M=0.000 μB ∫|m|=1.297 μB
SCF iter  10: F=-145308.299404 eV  dr2=1.10e-4  M=0.000 μB ∫|m|=0.054 μB
SCF iter  19: F=-145308.299603 eV  dr2=2.60e-10  M=0.000 μB ∫|m|=0.000 μB
SCF converged after 19 iterations
Magnetization: 0.0000 μB (187.0000 up, 187.0000 down)
Absolute magnetization: 0.0001 μB (∫|ρ↑−ρ↓|, with the PAW one-centre terms)
E sigma→0 (E₀):  -145308.299603 eV

Our DFT code, spin-polarised r²SCAN, polymorph S110, seeded moments: parallel (some lines and columns)
Crystal: 24 atoms, lattice volume = 746.462 Å³
Starting moments: Σ|m| = 24 μB on 24 of 24 sites
SCF iter   1: F=-145293.910142 eV  dr2=2.35e1  M=0.000 μB ∫|m|=1.387 μB
SCF iter   2: F=-145305.762212 eV  dr2=5.76e0  M=0.000 μB ∫|m|=1.151 μB
SCF iter  10: F=-145308.538800 eV  dr2=7.96e-5  M=0.000 μB ∫|m|=0.043 μB
SCF iter  18: F=-145308.538906 eV  dr2=6.80e-10  M=0.000 μB ∫|m|=0.000 μB
SCF converged after 18 iterations
Magnetization: 0.0000 μB (187.0000 up, 187.0000 down)
Absolute magnetization: 0.0001 μB (∫|ρ↑−ρ↓|, with the PAW one-centre terms)
E sigma→0 (E₀):  -145308.538906 eV

Our DFT code, spin-polarised r²SCAN, polymorph S110, seeded moments: opposed 1 (some lines and columns)
Crystal: 24 atoms, lattice volume = 746.462 Å³
Starting moments: Σ|m| = 24 μB on 24 of 24 sites
SCF iter   1: F=-145293.784579 eV  dr2=2.36e1  M=0.000 μB ∫|m|=1.647 μB
SCF iter   2: F=-145305.691376 eV  dr2=5.76e0  M=0.000 μB ∫|m|=1.411 μB
SCF iter  10: F=-145308.538604 eV  dr2=1.61e-4  M=0.000 μB ∫|m|=0.070 μB
SCF iter  19: F=-145308.538906 eV  dr2=3.12e-10  M=0.000 μB ∫|m|=0.000 μB
SCF converged after 19 iterations
Magnetization: 0.0000 μB (187.0000 up, 187.0000 down)
Absolute magnetization: 0.0001 μB (∫|ρ↑−ρ↓|, with the PAW one-centre terms)
E sigma→0 (E₀):  -145308.538906 eV

Our DFT code, spin-polarised r²SCAN, polymorph S110, seeded moments: opposed 2 (some lines and columns)
Crystal: 24 atoms, lattice volume = 746.462 Å³
Starting moments: Σ|m| = 24 μB on 24 of 24 sites
SCF iter   1: F=-145293.813259 eV  dr2=2.35e1  M=0.000 μB ∫|m|=1.525 μB
SCF iter   2: F=-145305.703298 eV  dr2=5.76e0  M=0.000 μB ∫|m|=1.301 μB
SCF iter  10: F=-145308.538637 eV  dr2=1.57e-4  M=0.000 μB ∫|m|=0.066 μB
SCF iter  19: F=-145308.538906 eV  dr2=2.43e-10  M=0.000 μB ∫|m|=0.000 μB
SCF converged after 19 iterations
Magnetization: 0.0000 μB (187.0000 up, 187.0000 down)
Absolute magnetization: 0.0001 μB (∫|ρ↑−ρ↓|, with the PAW one-centre terms)
E sigma→0 (E₀):  -145308.538906 eV

Our DFT code, spin-polarised r²SCAN, polymorph S115, seeded moments: parallel (some lines and columns)
Crystal: 24 atoms, lattice volume = 719.224 Å³
Starting moments: Σ|m| = 24 μB on 24 of 24 sites
SCF iter   1: F=-145294.784335 eV  dr2=2.20e1  M=0.000 μB ∫|m|=1.373 μB
SCF iter   2: F=-145305.825434 eV  dr2=5.37e0  M=0.000 μB ∫|m|=1.136 μB
SCF iter  10: F=-145308.362493 eV  dr2=1.88e-4  M=0.000 μB ∫|m|=0.037 μB
SCF iter  19: F=-145308.362612 eV  dr2=3.51e-10  M=0.000 μB ∫|m|=0.000 μB
SCF converged after 19 iterations
Magnetization: 0.0000 μB (187.0000 up, 187.0000 down)
Absolute magnetization: 0.0000 μB (∫|ρ↑−ρ↓|, with the PAW one-centre terms)
E sigma→0 (E₀):  -145308.362612 eV

Our DFT code, spin-polarised r²SCAN, polymorph S115, seeded moments: opposed 1 (some lines and columns)
Crystal: 24 atoms, lattice volume = 719.224 Å³
Starting moments: Σ|m| = 24 μB on 24 of 24 sites
SCF iter   1: F=-145294.647598 eV  dr2=2.20e1  M=0.000 μB ∫|m|=1.750 μB
SCF iter   2: F=-145305.748294 eV  dr2=5.37e0  M=0.000 μB ∫|m|=1.472 μB
SCF iter  10: F=-145308.362397 eV  dr2=9.35e-5  M=0.000 μB ∫|m|=0.060 μB
SCF iter  18: F=-145308.362612 eV  dr2=2.67e-9  M=0.000 μB ∫|m|=0.000 μB
SCF converged after 18 iterations
Magnetization: 0.0000 μB (187.0000 up, 187.0000 down)
Absolute magnetization: 0.0001 μB (∫|ρ↑−ρ↓|, with the PAW one-centre terms)
E sigma→0 (E₀):  -145308.362612 eV

Our DFT code, spin-polarised r²SCAN, polymorph S115, seeded moments: opposed 2 (some lines and columns)
Crystal: 24 atoms, lattice volume = 719.224 Å³
Starting moments: Σ|m| = 24 μB on 24 of 24 sites
SCF iter   1: F=-145294.703135 eV  dr2=2.20e1  M=0.000 μB ∫|m|=1.526 μB
SCF iter   2: F=-145305.766437 eV  dr2=5.37e0  M=0.000 μB ∫|m|=1.280 μB
SCF iter  10: F=-145308.362421 eV  dr2=9.84e-5  M=0.000 μB ∫|m|=0.053 μB
SCF iter  18: F=-145308.362612 eV  dr2=2.44e-9  M=0.000 μB ∫|m|=0.000 μB
SCF converged after 18 iterations
Magnetization: 0.0000 μB (187.0000 up, 187.0000 down)
Absolute magnetization: 0.0001 μB (∫|ρ↑−ρ↓|, with the PAW one-centre terms)
E sigma→0 (E₀):  -145308.362612 eV

Our DFT code, spin-polarised r²SCAN, polymorph S119, seeded moments: parallel (some lines and columns)
Crystal: 24 atoms, lattice volume = 727.189 Å³
Starting moments: Σ|m| = 24 μB on 24 of 24 sites
SCF iter   1: F=-145293.842855 eV  dr2=2.33e1  M=0.000 μB ∫|m|=1.382 μB
SCF iter   2: F=-145305.602480 eV  dr2=5.64e0  M=0.000 μB ∫|m|=1.144 μB
SCF iter  10: F=-145308.328072 eV  dr2=7.64e-5  M=0.000 μB ∫|m|=0.040 μB
SCF iter  19: F=-145308.328174 eV  dr2=1.53e-10  M=0.000 μB ∫|m|=0.000 μB
SCF converged after 19 iterations
Magnetization: 0.0000 μB (187.0000 up, 187.0000 down)
Absolute magnetization: 0.0000 μB (∫|ρ↑−ρ↓|, with the PAW one-centre terms)
E sigma→0 (E₀):  -145308.328174 eV

Our DFT code, spin-polarised r²SCAN, polymorph S119, seeded moments: opposed 1 (some lines and columns)
Crystal: 24 atoms, lattice volume = 727.189 Å³
Starting moments: Σ|m| = 24 μB on 24 of 24 sites
SCF iter   1: F=-145293.691691 eV  dr2=2.33e1  M=0.000 μB ∫|m|=1.778 μB
SCF iter   2: F=-145305.523196 eV  dr2=5.64e0  M=0.000 μB ∫|m|=1.492 μB
SCF iter  10: F=-145308.327880 eV  dr2=1.27e-4  M=0.000 μB ∫|m|=0.072 μB
SCF iter  18: F=-145308.328174 eV  dr2=1.39e-9  M=0.000 μB ∫|m|=0.000 μB
SCF converged after 18 iterations
Magnetization: 0.0000 μB (187.0000 up, 187.0000 down)
Absolute magnetization: 0.0001 μB (∫|ρ↑−ρ↓|, with the PAW one-centre terms)
E sigma→0 (E₀):  -145308.328174 eV

Our DFT code, spin-polarised r²SCAN, polymorph S119, seeded moments: opposed 2 (some lines and columns)
Crystal: 24 atoms, lattice volume = 727.189 Å³
Starting moments: Σ|m| = 24 μB on 24 of 24 sites
SCF iter   1: F=-145293.734269 eV  dr2=2.33e1  M=0.000 μB ∫|m|=1.567 μB
SCF iter   2: F=-145305.541703 eV  dr2=5.64e0  M=0.000 μB ∫|m|=1.320 μB
SCF iter  10: F=-145308.327880 eV  dr2=1.48e-4  M=0.000 μB ∫|m|=0.071 μB
SCF iter  18: F=-145308.328174 eV  dr2=7.26e-10  M=0.000 μB ∫|m|=0.000 μB
SCF converged after 18 iterations
Magnetization: 0.0000 μB (187.0000 up, 187.0000 down)
Absolute magnetization: 0.0001 μB (∫|ρ↑−ρ↓|, with the PAW one-centre terms)
E sigma→0 (E₀):  -145308.328174 eV

Our DFT code, spin-polarised r²SCAN, polymorph S130, seeded moments: parallel (some lines and columns)
Crystal: 24 atoms, lattice volume = 723.519 Å³
Starting moments: Σ|m| = 24 μB on 24 of 24 sites
SCF iter   1: F=-145293.785444 eV  dr2=2.35e1  M=0.000 μB ∫|m|=1.372 μB
SCF iter   2: F=-145305.723799 eV  dr2=5.66e0  M=0.000 μB ∫|m|=1.138 μB
SCF iter  10: F=-145308.455151 eV  dr2=1.53e-4  M=0.000 μB ∫|m|=0.036 μB
SCF iter  19: F=-145308.455257 eV  dr2=1.98e-10  M=0.000 μB ∫|m|=0.000 μB
SCF converged after 19 iterations
Magnetization: 0.0000 μB (187.0000 up, 187.0000 down)
Absolute magnetization: 0.0000 μB (∫|ρ↑−ρ↓|, with the PAW one-centre terms)
E sigma→0 (E₀):  -145308.455257 eV

Our DFT code, spin-polarised r²SCAN, polymorph S130, seeded moments: opposed 1 (some lines and columns)
Crystal: 24 atoms, lattice volume = 723.519 Å³
Starting moments: Σ|m| = 24 μB on 24 of 24 sites
SCF iter   1: F=-145293.632783 eV  dr2=2.35e1  M=0.000 μB ∫|m|=1.624 μB
SCF iter   2: F=-145305.649896 eV  dr2=5.65e0  M=0.000 μB ∫|m|=1.379 μB
SCF iter  10: F=-145308.455092 eV  dr2=7.82e-5  M=0.000 μB ∫|m|=0.046 μB
SCF iter  19: F=-145308.455257 eV  dr2=2.57e-10  M=0.000 μB ∫|m|=0.000 μB
SCF converged after 19 iterations
Magnetization: 0.0000 μB (187.0000 up, 187.0000 down)
Absolute magnetization: 0.0001 μB (∫|ρ↑−ρ↓|, with the PAW one-centre terms)
E sigma→0 (E₀):  -145308.455257 eV

Our DFT code, spin-polarised r²SCAN, polymorph S130, seeded moments: opposed 2 (some lines and columns)
Crystal: 24 atoms, lattice volume = 723.519 Å³
Starting moments: Σ|m| = 24 μB on 24 of 24 sites
SCF iter   1: F=-145293.637525 eV  dr2=2.35e1  M=0.000 μB ∫|m|=1.660 μB
SCF iter   2: F=-145305.661796 eV  dr2=5.65e0  M=0.000 μB ∫|m|=1.385 μB
SCF iter  10: F=-145308.455032 eV  dr2=7.74e-5  M=0.000 μB ∫|m|=0.063 μB
SCF iter  18: F=-145308.455257 eV  dr2=5.98e-10  M=0.000 μB ∫|m|=0.000 μB
SCF converged after 18 iterations
Magnetization: 0.0000 μB (187.0000 up, 187.0000 down)
Absolute magnetization: 0.0001 μB (∫|ρ↑−ρ↓|, with the PAW one-centre terms)
E sigma→0 (E₀):  -145308.455257 eV

Our DFT code, spin-polarised r²SCAN, polymorph S193 (state S148), seeded moments: parallel (some lines and columns)
Crystal: 24 atoms, lattice volume = 739.132 Å³
Starting moments: Σ|m| = 24 μB on 24 of 24 sites
SCF iter   1: F=-145294.101783 eV  dr2=2.29e1  M=0.000 μB ∫|m|=1.394 μB
SCF iter   2: F=-145305.721138 eV  dr2=5.54e0  M=0.000 μB ∫|m|=1.155 μB
SCF iter   9: F=-145308.395150 eV  dr2=4.32e-4  M=0.000 μB ∫|m|=0.091 μB
SCF iter  17: F=-145308.395313 eV  dr2=2.16e-9  M=0.000 μB ∫|m|=0.000 μB
SCF converged after 17 iterations
Magnetization: 0.0000 μB (187.0000 up, 187.0000 down)
Absolute magnetization: 0.0001 μB (∫|ρ↑−ρ↓|, with the PAW one-centre terms)
E sigma→0 (E₀):  -145308.395313 eV

Our DFT code, spin-polarised r²SCAN, polymorph S193 (state S148), seeded moments: opposed 1 (some lines and columns)
Crystal: 24 atoms, lattice volume = 739.132 Å³
Starting moments: Σ|m| = 24 μB on 24 of 24 sites
SCF iter   1: F=-145293.996645 eV  dr2=2.29e1  M=0.000 μB ∫|m|=1.583 μB
SCF iter   2: F=-145305.652468 eV  dr2=5.54e0  M=0.000 μB ∫|m|=1.355 μB
SCF iter  10: F=-145308.395028 eV  dr2=1.52e-4  M=0.000 μB ∫|m|=0.068 μB
SCF iter  19: F=-145308.395313 eV  dr2=5.73e-10  M=0.000 μB ∫|m|=0.000 μB
SCF converged after 19 iterations
Magnetization: 0.0000 μB (187.0000 up, 187.0000 down)
Absolute magnetization: 0.0001 μB (∫|ρ↑−ρ↓|, with the PAW one-centre terms)
E sigma→0 (E₀):  -145308.395313 eV

Our DFT code, spin-polarised r²SCAN, polymorph S193 (state S148), seeded moments: opposed 2 (some lines and columns)
Crystal: 24 atoms, lattice volume = 739.132 Å³
Starting moments: Σ|m| = 24 μB on 24 of 24 sites
SCF iter   1: F=-145294.021058 eV  dr2=2.29e1  M=0.000 μB ∫|m|=1.452 μB
SCF iter   2: F=-145305.663134 eV  dr2=5.54e0  M=0.000 μB ∫|m|=1.220 μB
SCF iter  10: F=-145308.395089 eV  dr2=1.47e-4  M=0.000 μB ∫|m|=0.057 μB
SCF iter  19: F=-145308.395313 eV  dr2=5.93e-10  M=0.000 μB ∫|m|=0.000 μB
SCF converged after 19 iterations
Magnetization: 0.0000 μB (187.0000 up, 187.0000 down)
Absolute magnetization: 0.0001 μB (∫|ρ↑−ρ↓|, with the PAW one-centre terms)
E sigma→0 (E₀):  -145308.395313 eV

Our DFT code, spin-polarised r²SCAN, polymorph S42, seeded moments: parallel (some lines and columns)
Crystal: 48 atoms, lattice volume = 1475.568 Å³
Starting moments: Σ|m| = 48 μB on 48 of 48 sites
SCF iter   1: F=-290589.127479 eV  dr2=4.49e1  M=0.000 μB ∫|m|=2.790 μB
SCF iter   2: F=-290611.954839 eV  dr2=1.08e1  M=0.000 μB ∫|m|=2.307 μB
SCF iter  10: F=-290617.079816 eV  dr2=3.37e-4  M=0.000 μB ∫|m|=0.071 μB
SCF iter  19: F=-290617.080024 eV  dr2=4.43e-10  M=0.000 μB ∫|m|=0.000 μB
SCF converged after 19 iterations
Magnetization: 0.0000 μB (374.0000 up, 374.0000 down)
Absolute magnetization: 0.0000 μB (∫|ρ↑−ρ↓|, with the PAW one-centre terms)
E sigma→0 (E₀):  -290617.080024 eV

Our DFT code, spin-polarised r²SCAN, polymorph S42, seeded moments: opposed 1 (some lines and columns)
Crystal: 48 atoms, lattice volume = 1475.568 Å³
Starting moments: Σ|m| = 48 μB on 48 of 48 sites
SCF iter   1: F=-290588.898781 eV  dr2=4.50e1  M=0.000 μB ∫|m|=3.107 μB
SCF iter   2: F=-290611.815059 eV  dr2=1.08e1  M=0.000 μB ∫|m|=2.624 μB
SCF iter  10: F=-290617.079669 eV  dr2=2.20e-4  M=0.000 μB ∫|m|=0.099 μB
SCF iter  19: F=-290617.080024 eV  dr2=5.24e-10  M=0.000 μB ∫|m|=0.000 μB
SCF converged after 19 iterations
Magnetization: 0.0000 μB (374.0000 up, 374.0000 down)
Absolute magnetization: 0.0001 μB (∫|ρ↑−ρ↓|, with the PAW one-centre terms)
E sigma→0 (E₀):  -290617.080024 eV

Our DFT code, spin-polarised r²SCAN, polymorph S42, seeded moments: opposed 2 (some lines and columns)
Crystal: 48 atoms, lattice volume = 1475.568 Å³
Starting moments: Σ|m| = 48 μB on 48 of 48 sites
SCF iter   1: F=-290588.919515 eV  dr2=4.50e1  M=0.000 μB ∫|m|=3.041 μB
SCF iter   2: F=-290611.832700 eV  dr2=1.08e1  M=0.000 μB ∫|m|=2.564 μB
SCF iter  10: F=-290617.079629 eV  dr2=2.18e-4  M=0.000 μB ∫|m|=0.110 μB
SCF iter  18: F=-290617.080024 eV  dr2=3.97e-9  M=0.000 μB ∫|m|=0.000 μB
SCF converged after 18 iterations
Magnetization: 0.0000 μB (374.0000 up, 374.0000 down)
Absolute magnetization: 0.0002 μB (∫|ρ↑−ρ↓|, with the PAW one-centre terms)
E sigma→0 (E₀):  -290617.080024 eV
